# Carrier masses: Cs5K5Rb6Tl5Au6Cl18F9, polymorph S7

The nominal charges in Cs5K5Rb6Tl5Au6Cl18F9 are Cs +1, K +1, Rb +1, Tl +1, Au +1, Cl -1 and F -1.

Band edges (VASP, r²SCAN without spin–orbit coupling; interpolated by BoltzTraP2)
| State | Share that it stands for at 300 K | k-points | Valence top (eV) | Conduction bottom (eV) | Gap (eV) | Fit's miss at held-out points (meV) |
| --- | --- | --- | --- | --- | --- | --- |
| S12 | 1.00 | 36 | 0.587 | 3.678 | 3.091 | 0.3 |
| S7 | 0.00 | 36 | 0.601 | 3.737 | 3.136 | 0.5 |

Shares
S7 has no share of its own, and was run because its static energy is the polymorph's lowest.

Effective masses at 300 K and a net doping of 10¹⁷ per cm³, in mₑ (BoltzTraP2; the conductivity mass is the harmonic mean of three perpendicular axes; k and [u v w], a lattice direction within 8°, refer to the cell that was run, which may be oblique and unlike the conventional one, and directions in round brackets are Cartesian in its frame; ± is the largest change with a tenth of the k-points left out)
| State | Carriers | Edge's character in the run that relaxed the cell | Edge at k | Valleys there, with spin | Band's width (eV) | Conductivity mass | Lightest | Heaviest | Density-of-states mass |
| --- | --- | --- | --- | --- | --- | --- | --- | --- | --- |
| S12 | holes | Tl s 35%, Au d 24%, F p 24%, Cl p 10% | (0, 0, 0) | 2 | 0.05 | 24.4 ± 0.3 | 12 along [0 0 1] | over 30 along (0.94, −0.33, 0.07) | 8.3 |
| S12 | electrons | Au d 29%, Tl p 23%, Cl p 20% | (0, 0, 0) | 2 | 0.03 | over 30 | over 30 along [1 0 0] | over 30 along (−0.08, 0.75, −0.66) | flat |
| S7 | holes | Tl s 31%, Au d 28%, F p 25% | (0.5, 0.5, 0) | 2 | 0.07 | 11.8 ± 0.1 | 4.1 along [0 0 1] | over 30 along (0.95, 0.25, −0.17) | 6.7 |
| S7 | electrons | Au d 27%, Tl p 24%, Cl p 19% | (0, 0, 0) | 2 | 0.03 | over 30 | over 30 along (0.96, −0.04, 0.29) | over 30 along (−0.01, 0.98, 0.17) | flat |

The undoped crystal, with the gap for atoms at rest (for S12, widened by 2.18 eV, as the dielectric-dependent hybrid of r²SCAN widens it; for S7, widened by 2.23 eV, as the dielectric-dependent hybrid of r²SCAN widens it)
| State | T (K) | Gap (eV) | N_c (per cm³) | N_v (per cm³) | Carriers of each kind (per cm³) |
| --- | --- | --- | --- | --- | --- |
| S12 | 300 | 5.27 | 7.2×10²⁰ | 6.0×10²⁰ | 3.3×10⁻²⁴ |
| S12 | 600 | 5.27 | 9.6×10²⁰ | 8.6×10²⁰ | 0.064 |
| S12 | 900 | 5.27 | 1.1×10²¹ | 1.0×10²¹ | 1.8×10⁶ |
| S7 | 300 | 5.36 | 6.5×10²⁰ | 4.3×10²⁰ | 4.9×10⁻²⁵ |
| S7 | 600 | 5.36 | 9.1×10²⁰ | 7.1×10²⁰ | 0.024 |
| S7 | 900 | 5.36 | 1.0×10²¹ | 8.7×10²⁰ | 9.2×10⁵ |

No mobility from the Boltzmann equation
For holes in S12 and S7: The holes' conductivity mass is over 3 electron masses, so they would go only about an atomic spacing between collisions, and band transport doesn't describe them.
For electrons in S12 and S7: The electrons' conductivity mass is over 3 electron masses, so they would go only about an atomic spacing between collisions, and band transport doesn't describe them.

Wall time and hardware
VASP, r²SCAN, the density and the bands at 36 k-points, with their fit; 54 atoms; 5827 s on 60 CPUs (AMD EPYC)
BoltzTraP2, four fits of the bands with their transport sums; 54 atoms; 8 s on 4 CPUs (AMD EPYC)
BoltzTraP2, one fit with the sums for the Hall factor; 54 atoms; 6 s on 16 CPUs (AMD EPYC)
